# Local structure and the atoms' vibrations: Ge2Bi3Sb3F32, polymorph S7

The nominal charges in Ge2Bi3Sb3F32 are Ge +4, Bi +3, Sb +5 and F -1.

Local structure and the atoms' vibrations of polymorph S7: near contacts, from the learned potential's harmonic phonons
| Pair | Contacts in the primitive cell | Mean length (Å) | Static variance (Å²) | Thermal σ² at 20 K (Å²) | At 300 K | Range of lengths (Å) | Range of σ² at 300 K |
| --- | --- | --- | --- | --- | --- | --- | --- |
| Ge–F | 12 | 1.796 | 0.0036 | 0.0021 | 0.0028 | 1.692 to 1.912 | 0.0016 to 0.0047 |
| Sb–F | 18 | 1.885 | 0.0012 | 0.0017 | 0.0020 | 1.831 to 1.939 | 0.0015 to 0.0025 |
| Bi–F from 2.18 Å | 25 | 2.399 | 0.0248 | 0.0036 | 0.0117 | 2.180 to 2.723 | 0.0051 to 0.0297 |
| Bi–F from 2.94 Å | 1 | 2.943 | 0.0000 | 0.0081 | 0.0595 | 2.943 to 2.943 | 0.0595 to 0.0595 |

The atoms' vibrations in S7, where β is the reduced partition function ratio for a nominal isotope one unit heavier than the element's mean mass
| Element | Kinetic energy at 300 K (meV) | Mean force constant (N/m) | 1000 ln β per mass unit at 300 K | At 600 K |
| --- | --- | --- | --- | --- |
| F | 48.47 | 162 | 18.74 | 5.06 |
| Ge | 48.56 | 632 | 5.14 | 1.40 |
| Sb | 46.54 | 848 | 2.44 | 0.67 |
| Bi | 39.94 | 198 | 0.21 | 0.05 |

Limits and warnings
The motion is harmonic, so the peaks are symmetric. These values have no error bar of their own.
With the force constants interpolated between the supercell's own wave vectors, S7 has imaginary modes down to 0.14i THz, which are left out of any sum that meets them. At q = (−1/16, 1/16, 1/16) in the conventional cell's reciprocal axes, interpolation gives 0.14i THz, and a supercell that holds that wave vector gives 0.20 THz. So that mode is an artefact of the interpolation.
In S7 48% of the rms force at 600 K isn't harmonic, so its values at that temperature and above are rough.
No separate long-range electric term is added to the phonons, so the splitting of longitudinal from transverse optical modes is missing at Γ and rough near it.

Wall time and hardware
The phonons, the pair distributions and the neutron spectra together, in the learned potential, for S7 (40 atoms in the cell): 78 s on one H100 and 20 CPU cores, both shared with up to five other calculations.
